# Thermal expansion and heat capacity: RbVPo3, polymorph S8

The nominal charges in RbVPo3 are Rb +1, V +5 and Po -2.

Thermal expansion and heat capacity of polymorph S8, from harmonic phonons in PET-MAD
| T (K) | Heat capacity at a fixed cell (J/(K mol of atoms)) | Vibrational entropy (J/(K mol of atoms)) |
| --- | --- | --- |
| 50 | 16.33 | 15.10 |
| 100 | 21.06 | 28.17 |
| 150 | 22.85 | 37.10 |
| 200 | 23.67 | 43.79 |
| 250 | 24.09 | 49.13 |
| 300 | 24.34 | 53.54 |
| 350 | 24.49 | 57.31 |
| 400 | 24.59 | 60.58 |
| 450 | 24.67 | 63.49 |
| 500 | 24.72 | 66.09 |
| 600 | 24.79 | 70.60 |
| 700 | 24.83 | 74.42 |
| 800 | 24.85 | 77.74 |
| 900 | 24.87 | 80.67 |
| 1000 | 24.89 | 83.29 |

Limits and warnings
Polymorph S8's thermal expansion couldn't be calculated. To first order, warming to 300 K would strain it by 0.8% in the mean and 3.3% along one direction, and that theory is used only up to 1.7% and 3%. On the 10×6×4 mesh that gives the expansion, which can miss softer modes between its points, its lowest interpolated branch reaches 0.10 THz, and so soft a branch can make the strains from warming far too large.
In S8 48% of the rms force at 600 K isn't harmonic, so its values at that temperature and above are rough.
For V in S8 40% of the rms force isn't harmonic at 300 K, so that element's motion is rough from there.
No separate long-range electric term is added to the phonons, so the splitting of longitudinal from transverse optical modes is missing at Γ and rough near it.
Values above room temperature assume that the phase survives. The electrons' heat capacity is left out.

Potential
The potential here is PET-MAD (pet-mad-s v1.6.0), an open one that learned r²SCAN and covers these elements. It has no spin–orbit coupling, and no bar covers that. Po is given a mass of 208.98, and the heat and damage of radioactive decay are left out.

Wall time and hardware
The relaxation and the phonons at rest, under strain and at each volume, with their tests, in PET-MAD, for S8 (50 atoms in the cell): 929 s on 60 CPU cores, of which the potential used 32.
